# A shear to the peak of the stress for S1: CsNa5O3

Its self-consistent runs, the preliminary ones and those for corrections included. Energies and band edges depend on the cutoff and k-points, and different programs and functionals share no zero. A gap that is reported also takes in k-points off these meshes
| Program | Functional | Cutoff (eV) | Cell | Å³/atom | k-points | Energy (eV) | Band edges on its mesh (eV) | Pressure (GPa) | Largest force (eV/Å) |
| --- | --- | --- | --- | --- | --- | --- | --- | --- | --- |
| Our DFT code | r2scan+rvv10 | 500 | Cs2Na10O6 | 15.954 | 10 | −29667.25418 | 4.8467 7.2796 | −0.005 | 0.0017 |
| Our DFT code | r2scan+rvv10 | 500 | Cs2Na10O6 | 15.954 | 25 | −29667.25436 | 4.8465 7.2796 | −0.004 | 0.0018 |
| Our DFT code | r2scan+rvv10 | 500 | Cs2Na10O6 | 15.954 | 18 | −29667.25145 | 4.8455 7.2793 | 0.004 | 0.0022 |
| Our DFT code | r2scan+rvv10 | 500 | Cs2Na10O6 | 16.114 | 18 | −29667.24358 | 4.7743 7.1589 | −0.437 | 0.0010 |
| Our DFT code | r2scan+rvv10 | 500 | Cs2Na10O6 | 16.114 | 18 | −29667.24345 | 4.7737 7.1590 | −0.438 | 0.0009 |
| Our DFT code | r2scan+rvv10 | 500 | Cs2Na10O6 | 16.114 | 18 | −29667.24799 | 4.7694 7.1555 | −0.263 | 0.0006 |
| Our DFT code | r2scan+rvv10 | 500 | Cs2Na10O6 | 15.960 | 18 | −29667.25147 | 4.8432 7.2754 | 0.001 | 0.0008 |
| Our DFT code | r2scan+rvv10 | 500 | Cs2Na10O6 | 15.976 | 18 | −29667.20974 | 4.8186 7.2634 | 0.149 | 0.0019 |
| Our DFT code | r2scan+rvv10 | 500 | Cs2Na10O6 | 16.065 | 18 | −29667.21086 | 4.7754 7.1919 | 0.003 | 0.0020 |
| Our DFT code | r2scan+rvv10 | 500 | Cs2Na10O6 | 16.069 | 18 | −29667.21085 | 4.7736 7.1888 | −0.008 | 0.0013 |
| Our DFT code | r2scan+rvv10 | 500 | Cs2Na10O6 | 16.066 | 18 | −29667.21085 | 4.7749 7.1910 | −0.000 | 0.0019 |
| Our DFT code | r2scan+rvv10 | 500 | Cs2Na10O6 | 16.207 | 18 | −29667.12576 | 4.7443 6.9436 | 0.478 | 0.0019 |
| Our DFT code | r2scan+rvv10 | 500 | Cs2Na10O6 | 16.383 | 18 | −29667.14616 | 4.6631 6.7100 | 0.202 | 0.0005 |
| Our DFT code | r2scan+rvv10 | 500 | Cs2Na10O6 | 16.498 | 18 | −29667.14944 | 4.6118 6.5528 | 0.039 | 0.0002 |
| Our DFT code | r2scan+rvv10 | 500 | Cs2Na10O6 | 16.521 | 18 | −29667.14953 | 4.6014 6.5235 | 0.002 | 0.0014 |
| Our DFT code | r2scan+rvv10 | 500 | Cs2Na10O6 | 16.013 | 18 | −29667.23670 | 4.8111 7.2352 | −0.030 | 0.0007 |
| Our DFT code | r2scan+rvv10 | 500 | Cs2Na10O6 | 15.992 | 18 | −29667.23677 | 4.8210 7.2512 | 0.004 | 0.0008 |
| Our DFT code | r2scan+rvv10 | 500 | Cs2Na10O6 | 15.995 | 18 | −29667.23677 | 4.8196 7.2490 | −0.004 | 0.0013 |
| Our DFT code | r2scan+rvv10 | 500 | Cs2Na10O6 | 15.994 | 18 | −29667.23677 | 4.8203 7.2501 | 0.000 | 0.0011 |
| Our DFT code | r2scan+rvv10 | 500 | Cs2Na10O6 | 16.137 | 18 | −29667.16426 | 4.7314 7.1122 | 0.144 | 0.0003 |
| Our DFT code | r2scan+rvv10 | 500 | Cs2Na10O6 | 16.190 | 18 | −29667.16580 | 4.7102 7.0554 | 0.082 | 0.0012 |
| Our DFT code | r2scan+rvv10 | 500 | Cs2Na10O6 | 16.282 | 18 | −29667.16711 | 4.6779 6.9367 | 0.016 | 0.0009 |
| Our DFT code | r2scan+rvv10 | 500 | Cs2Na10O6 | 16.297 | 18 | −29667.16714 | 4.6716 6.9158 | 0.003 | 0.0003 |
| Our DFT code | r2scan+rvv10 | 500 | Cs2Na10O6 | 16.030 | 18 | −29667.22506 | 4.7980 7.2217 | −0.008 | 0.0010 |
| Our DFT code | r2scan+rvv10 | 500 | Cs2Na10O6 | 16.027 | 18 | −29667.22506 | 4.7992 7.2237 | −0.001 | 0.0015 |
| Our DFT code | r2scan+rvv10 | 500 | Cs2Na10O6 | 16.182 | 18 | −29667.18876 | 4.7160 7.0769 | −0.034 | 0.0017 |
| Our DFT code | r2scan+rvv10 | 500 | Cs2Na10O6 | 16.169 | 18 | −29667.18891 | 4.7224 7.0904 | −0.024 | 0.0007 |
| Our DFT code | r2scan+rvv10 | 500 | Cs2Na10O6 | 16.144 | 18 | −29667.18902 | 4.7329 7.1149 | 0.005 | 0.0015 |
